# More states and competing phases in DFT: BaEuZnBr6

DFT here is VASP in r²SCAN+rVV10.

S281, as DFT relaxed it:
P212121; a 6.578, b 11.300, c 15.221, α 90.0, β 90.0, γ 90.0
Ba 4a 0.966 0.123 0.341
Eu 4a 0.458 0.438 0.320
Zn 4a 0.468 0.470 0.992
Br 4a 0.194 0.333 0.477
Br 4a 0.178 0.644 0.375
Br 4a 0.831 0.472 0.991
Br 4a 0.327 0.387 0.124
Br 4a 0.106 0.894 0.224
Br 4a 0.443 0.165 0.296
Ba has 9 Br at 3.25–3.54 Å; Eu has 7 Br at 2.99–3.19 Å; Zn has 4 Br at 2.39–2.48 Å.

The relaxation of S281 on the coarser k-mesh, printed by the script:
step   energy/eV  volume/Å³  force/(eV/Å)  pressure/GPa  cycles
   1  -682.59761   1125.701        0.0746         0.228      35
   2  -682.58461   1148.347        0.0741        -0.158      22
   3  -682.61714     1131.3        0.0137         0.002      34

VASP's OSZICAR for S281, on the final 4×2×2 k-mesh:
       N       E                     dE             d eps       ncg     rms          rms(c)
DAV:   1     0.433999083254E+04    0.43400E+04   -0.12829E+05 11968   0.196E+03
DAV:   2     0.796289835445E+03   -0.35437E+04   -0.32797E+04 12352   0.570E+02
DAV:   3    -0.409895624789E+03   -0.12062E+04   -0.11020E+04 16280   0.320E+02
DAV:   4    -0.700251493516E+03   -0.29036E+03   -0.27888E+03 17720   0.197E+02
DAV:   5    -0.733669838895E+03   -0.33418E+02   -0.32933E+02 19616   0.871E+01
DAV:   6    -0.735891161981E+03   -0.22213E+01   -0.21998E+01 20768   0.214E+01    0.733E+01
DAV:   7    -0.682055542391E+03    0.53836E+02   -0.25788E+01 17704   0.554E+01    0.459E+01
DAV:   8    -0.682488703773E+03   -0.43316E+00   -0.88851E+00 19032   0.136E+01    0.346E+01
DAV:   9    -0.682319539489E+03    0.16916E+00   -0.25212E+00 19416   0.549E+00    0.343E+01
DAV:  10    -0.682398320321E+03   -0.78781E-01   -0.10202E+00 20040   0.488E+00    0.232E+01
DAV:  11    -0.682571289277E+03   -0.17297E+00   -0.16618E+00 18304   0.563E+00    0.304E+01
DAV:  12    -0.682662951239E+03   -0.91662E-01   -0.75828E-01 19664   0.664E+00    0.821E+00
DAV:  13    -0.682668303764E+03   -0.53525E-02   -0.38512E-01 20120   0.220E+00    0.747E+00
DAV:  14    -0.682686388502E+03   -0.18085E-01   -0.20633E-01 20864   0.158E+00    0.160E+00
DAV:  15    -0.682698258403E+03   -0.11870E-01   -0.13634E-01 20992   0.970E-01    0.620E-01
DAV:  16    -0.682706942738E+03   -0.86843E-02   -0.88217E-02 21392   0.574E-01    0.273E-01
DAV:  17    -0.682712894842E+03   -0.59521E-02   -0.60056E-02 21488   0.403E-01    0.143E-01
DAV:  18    -0.682716988660E+03   -0.40938E-02   -0.42203E-02 21488   0.335E-01    0.151E-01
DAV:  19    -0.682719796486E+03   -0.28078E-02   -0.29685E-02 20968   0.268E-01    0.929E-02
DAV:  20    -0.682721761667E+03   -0.19652E-02   -0.19700E-02 21488   0.201E-01    0.114E-01
DAV:  21    -0.682723086306E+03   -0.13246E-02   -0.13408E-02 21320   0.158E-01    0.730E-02
DAV:  22    -0.682723903157E+03   -0.81685E-03   -0.83329E-03 20808   0.125E-01    0.617E-02
DAV:  23    -0.682724457608E+03   -0.55445E-03   -0.54096E-03 18808   0.983E-02    0.600E-02
DAV:  24    -0.682724820539E+03   -0.36293E-03   -0.34712E-03 15920   0.835E-02    0.201E-02
DAV:  25    -0.682725053468E+03   -0.23293E-03   -0.24015E-03 12648   0.594E-02    0.145E-02
DAV:  26    -0.682725212583E+03   -0.15912E-03   -0.16216E-03 10032   0.532E-02    0.145E-02
DAV:  27    -0.682725318044E+03   -0.10546E-03   -0.10648E-03  8792   0.387E-02    0.167E-02
DAV:  28    -0.682725376441E+03   -0.58397E-04   -0.65825E-04  8552   0.362E-02    0.158E-02
DAV:  29    -0.682725418855E+03   -0.42414E-04   -0.40941E-04  8320   0.268E-02    0.213E-02
DAV:  30    -0.682725441314E+03   -0.22459E-04   -0.26270E-04  8264   0.276E-02    0.946E-03
DAV:  31    -0.682725458031E+03   -0.16718E-04   -0.17525E-04  8216   0.238E-02    0.122E-02
DAV:  32    -0.682725472756E+03   -0.14725E-04   -0.11262E-04  8056   0.204E-02    0.183E-02
DAV:  33    -0.682725475782E+03   -0.30259E-05   -0.69875E-05  7920   0.198E-02
   1 F= -.68272548E+03 E0= -.68272548E+03  d E =-.451578E-22  mag=    28.0000

S280, as DFT relaxed it:
P1; a 7.452, b 7.489, c 21.346, α 80.6, β 84.6, γ 89.5
Ba 0.715 0.069 0.661
Ba 0.215 0.569 0.661
Ba 0.847 0.070 0.160
Ba 0.346 0.570 0.160
Eu 0.166 0.986 0.840
Eu 0.668 0.488 0.840
Eu 0.300 0.988 0.338
Eu 0.798 0.488 0.339
Zn 0.729 0.835 0.964
Zn 0.143 0.233 0.528
Zn 0.660 0.827 0.465
Zn 0.286 0.227 0.029
Br 0.577 0.777 0.579
Br 0.324 0.273 0.914
Br 0.456 0.279 0.754
Br 0.424 0.778 0.755
Br 0.838 0.138 0.926
Br 0.058 0.924 0.572
Br 0.955 0.273 0.756
Br 0.924 0.773 0.753
Br 0.917 0.422 0.574
Br 0.956 0.645 0.919
Br 0.416 0.295 0.572
Br 0.455 0.749 0.925
Br 0.700 0.777 0.079
Br 0.457 0.638 0.421
Br 0.570 0.291 0.254
Br 0.572 0.790 0.253
Br 0.591 0.133 0.420
Br 0.181 0.923 0.068
Br 0.072 0.763 0.254
Br 0.069 0.263 0.255
Br 0.061 0.419 0.073
Br 0.112 0.274 0.416
Br 0.562 0.303 0.068
Br 0.954 0.756 0.421
Ba has 8 Br at 3.20–3.38 Å; Eu has 8 Br at 3.08–3.31 Å; Zn has 4 Br at 2.40–2.44 Å.

The relaxation of S280 on the coarser k-mesh, printed by the script:
step   energy/eV  volume/Å³  force/(eV/Å)  pressure/GPa  cycles
   1  -682.31631    1163.72         0.066         0.201      38
   2  -682.29969   1187.148        0.0654        -0.292      21
   3   -682.3324   1169.834        0.0308         0.018      26

VASP's OSZICAR for S280, on the final 3×3×1 k-mesh:
       N       E                     dE             d eps       ncg     rms          rms(c)
DAV:   1     0.421791621209E+04    0.42179E+04   -0.12986E+05  4936   0.193E+03
DAV:   2     0.747696461249E+03   -0.34702E+04   -0.32221E+04  5176   0.552E+02
DAV:   3    -0.426254830225E+03   -0.11740E+04   -0.10700E+04  6800   0.315E+02
DAV:   4    -0.703348563389E+03   -0.27709E+03   -0.26750E+03  7568   0.194E+02
DAV:   5    -0.733720936407E+03   -0.30372E+02   -0.29962E+02  8168   0.834E+01
DAV:   6    -0.735741908128E+03   -0.20210E+01   -0.20029E+01  8616   0.202E+01    0.705E+01
DAV:   7    -0.681695565525E+03    0.54046E+02   -0.25608E+01  7240   0.540E+01    0.427E+01
DAV:   8    -0.682107324068E+03   -0.41176E+00   -0.89338E+00  7960   0.132E+01    0.337E+01
DAV:   9    -0.682060288403E+03    0.47036E-01   -0.20925E+00  8136   0.486E+00    0.335E+01
DAV:  10    -0.682065053496E+03   -0.47651E-02   -0.98512E-01  8328   0.465E+00    0.249E+01
DAV:  11    -0.682230791793E+03   -0.16574E+00   -0.22658E+00  7592   0.709E+00    0.343E+01
DAV:  12    -0.682318010212E+03   -0.87218E-01   -0.87970E-01  8088   0.753E+00    0.750E+00
DAV:  13    -0.682340183614E+03   -0.22173E-01   -0.37807E-01  8200   0.203E+00    0.730E+00
DAV:  14    -0.682350624159E+03   -0.10441E-01   -0.23206E-01  8400   0.191E+00    0.140E+00
DAV:  15    -0.682363086429E+03   -0.12462E-01   -0.14210E-01  8904   0.937E-01    0.822E-01
DAV:  16    -0.682372693530E+03   -0.96071E-02   -0.91959E-02  8904   0.575E-01    0.404E-01
DAV:  17    -0.682378354859E+03   -0.56613E-02   -0.62685E-02  8928   0.515E-01    0.254E-01
DAV:  18    -0.682382432999E+03   -0.40781E-02   -0.43482E-02  8944   0.359E-01    0.256E-01
DAV:  19    -0.682385341352E+03   -0.29084E-02   -0.30752E-02  8960   0.283E-01    0.126E-01
DAV:  20    -0.682387238037E+03   -0.18967E-02   -0.19621E-02  8656   0.232E-01    0.319E-02
DAV:  21    -0.682388573964E+03   -0.13359E-02   -0.13223E-02  8808   0.170E-01    0.509E-02
DAV:  22    -0.682389452523E+03   -0.87856E-03   -0.88664E-03  8832   0.133E-01    0.723E-02
DAV:  23    -0.682390070959E+03   -0.61844E-03   -0.58662E-03  7312   0.998E-02    0.717E-02
DAV:  24    -0.682390534755E+03   -0.46380E-03   -0.39907E-03  5912   0.806E-02    0.825E-02
DAV:  25    -0.682390824411E+03   -0.28966E-03   -0.25532E-03  4920   0.624E-02    0.814E-02
DAV:  26    -0.682391003071E+03   -0.17866E-03   -0.15653E-03  3944   0.591E-02    0.852E-02
DAV:  27    -0.682391077670E+03   -0.74599E-04   -0.10434E-03  3856   0.454E-02    0.944E-02
DAV:  28    -0.682391135525E+03   -0.57855E-04   -0.66805E-04  3560   0.407E-02    0.951E-02
DAV:  29    -0.682391170137E+03   -0.34612E-04   -0.43490E-04  3520   0.370E-02    0.881E-02
DAV:  30    -0.682391126496E+03    0.43642E-04   -0.29358E-04  4320   0.316E-02    0.608E-02
DAV:  31    -0.682391148641E+03   -0.22145E-04   -0.19051E-04  3344   0.288E-02    0.662E-02
DAV:  32    -0.682391182268E+03   -0.33626E-04   -0.12021E-04  3344   0.210E-02    0.639E-02
DAV:  33    -0.682391195021E+03   -0.12754E-04   -0.72586E-05  3328   0.229E-02    0.624E-02
DAV:  34    -0.682391163798E+03    0.31223E-04   -0.48339E-05  3296   0.194E-02    0.615E-02
DAV:  35    -0.682391125620E+03    0.38178E-04   -0.31305E-05  3664   0.224E-02    0.527E-02
DAV:  36    -0.682391107871E+03    0.17749E-04   -0.20817E-05  3216   0.213E-02    0.446E-02
DAV:  37    -0.682391086190E+03    0.21681E-04   -0.17171E-05  3528   0.221E-02    0.359E-02
DAV:  38    -0.682391074295E+03    0.11896E-04   -0.13101E-05  3304   0.226E-02    0.282E-02
DAV:  39    -0.682391064874E+03    0.94204E-05   -0.11886E-05  3608   0.238E-02
   1 F= -.68239106E+03 E0= -.68239106E+03  d E =-.169941E-15  mag=    28.0000

S282, as DFT relaxed it:
P1; a 7.501, b 7.557, c 21.066, α 80.2, β 86.9, γ 89.3
Ba 0.361 0.739 0.092
Ba 0.960 0.236 0.592
Ba 0.888 0.824 0.910
Ba 0.860 0.240 0.094
Eu 0.061 0.861 0.407
Eu 0.562 0.295 0.408
Eu 0.388 0.323 0.910
Eu 0.456 0.744 0.588
Zn 0.511 0.981 0.780
Zn 0.999 0.482 0.292
Zn 0.054 0.575 0.717
Zn 0.435 0.081 0.222
Br 0.273 0.549 0.336
Br 0.774 0.524 0.675
Br 0.707 0.179 0.825
Br 0.154 0.001 0.186
Br 0.267 0.084 0.496
Br 0.141 0.524 0.001
Br 0.780 0.654 0.344
Br 0.573 0.672 0.827
Br 0.532 0.384 0.188
Br 0.287 0.396 0.676
Br 0.758 0.978 0.496
Br 0.117 0.037 0.001
Br 0.157 0.595 0.516
Br 0.608 0.040 0.001
Br 0.631 0.529 0.001
Br 0.641 0.464 0.518
Br 0.606 0.018 0.667
Br 0.016 0.535 0.176
Br 0.068 0.522 0.833
Br 0.409 0.015 0.338
Br 0.881 0.179 0.322
Br 0.228 0.057 0.827
Br 0.145 0.880 0.675
Br 0.657 0.888 0.182
Ba has 8 Br at 3.21–3.46 Å; Eu has 7 or 8 Br at 2.90–3.34 Å; Zn has 4 Br at 2.38–2.45 Å.

The relaxation of S282 on the coarser k-mesh, printed by the script:
step   energy/eV  volume/Å³  force/(eV/Å)  pressure/GPa  cycles
   1  -682.39639   1170.249        0.0816         0.184      36
   2  -682.37897   1193.807         0.079        -0.288      22
   3   -682.4236   1175.052         0.022          0.01      31

VASP's OSZICAR for S282, on the final 3×3×1 k-mesh:
       N       E                     dE             d eps       ncg     rms          rms(c)
DAV:   1     0.420763351746E+04    0.42076E+04   -0.12987E+05  4944   0.192E+03
DAV:   2     0.735262308239E+03   -0.34724E+04   -0.32128E+04  5232   0.551E+02
DAV:   3    -0.433070349166E+03   -0.11683E+04   -0.10665E+04  6808   0.315E+02
DAV:   4    -0.703764566500E+03   -0.27069E+03   -0.26144E+03  7472   0.193E+02
DAV:   5    -0.734069781159E+03   -0.30305E+02   -0.29908E+02  8168   0.832E+01
DAV:   6    -0.736092535011E+03   -0.20228E+01   -0.20057E+01  8672   0.202E+01    0.723E+01
DAV:   7    -0.681880386557E+03    0.54212E+02   -0.25618E+01  7240   0.544E+01    0.445E+01
DAV:   8    -0.682209188840E+03   -0.32880E+00   -0.90440E+00  7896   0.135E+01    0.334E+01
DAV:   9    -0.682094096799E+03    0.11509E+00   -0.24009E+00  8104   0.521E+00    0.342E+01
DAV:  10    -0.682120114524E+03   -0.26018E-01   -0.94406E-01  8400   0.451E+00    0.250E+01
DAV:  11    -0.682320413119E+03   -0.20030E+00   -0.23199E+00  7648   0.755E+00    0.415E+01
DAV:  12    -0.682401799336E+03   -0.81386E-01   -0.97059E-01  7952   0.798E+00    0.812E+00
DAV:  13    -0.682404795048E+03   -0.29957E-02   -0.41469E-01  8136   0.229E+00    0.943E+00
DAV:  14    -0.682421525501E+03   -0.16730E-01   -0.23005E-01  8592   0.163E+00    0.315E+00
DAV:  15    -0.682434641598E+03   -0.13116E-01   -0.14084E-01  8616   0.114E+00    0.117E+00
DAV:  16    -0.682444228130E+03   -0.95865E-02   -0.96087E-02  8792   0.627E-01    0.332E-01
DAV:  17    -0.682450230300E+03   -0.60022E-02   -0.63859E-02  8920   0.451E-01    0.346E-01
DAV:  18    -0.682454288192E+03   -0.40579E-02   -0.43701E-02  8840   0.375E-01    0.310E-01
DAV:  19    -0.682457133255E+03   -0.28451E-02   -0.30458E-02  8960   0.298E-01    0.122E-01
DAV:  20    -0.682458843063E+03   -0.17098E-02   -0.20286E-02  8600   0.271E-01    0.102E-01
DAV:  21    -0.682460285833E+03   -0.14428E-02   -0.14255E-02  8816   0.184E-01    0.554E-02
DAV:  22    -0.682461211706E+03   -0.92587E-03   -0.97833E-03  8032   0.158E-01    0.738E-02
DAV:  23    -0.682461897392E+03   -0.68569E-03   -0.69461E-03  6976   0.116E-01    0.467E-02
DAV:  24    -0.682462383991E+03   -0.48660E-03   -0.48568E-03  6968   0.909E-02    0.318E-02
DAV:  25    -0.682462669218E+03   -0.28523E-03   -0.29614E-03  5088   0.742E-02    0.246E-02
DAV:  26    -0.682462859531E+03   -0.19031E-03   -0.19084E-03  4616   0.570E-02    0.177E-02
DAV:  27    -0.682462987947E+03   -0.12842E-03   -0.11888E-03  4256   0.519E-02    0.325E-02
DAV:  28    -0.682463064172E+03   -0.76226E-04   -0.79215E-04  3592   0.474E-02    0.145E-02
DAV:  29    -0.682463118697E+03   -0.54524E-04   -0.54611E-04  3512   0.380E-02    0.218E-02
DAV:  30    -0.682463157356E+03   -0.38659E-04   -0.39025E-04  3424   0.312E-02    0.265E-02
DAV:  31    -0.682463189947E+03   -0.32590E-04   -0.25581E-04  3640   0.291E-02    0.506E-02
DAV:  32    -0.682463203571E+03   -0.13624E-04   -0.17062E-04  3352   0.289E-02    0.455E-02
DAV:  33    -0.682463219587E+03   -0.16016E-04   -0.11741E-04  3296   0.248E-02    0.533E-02
DAV:  34    -0.682463225714E+03   -0.61277E-05   -0.76253E-05  3208   0.211E-02
   1 F= -.68246323E+03 E0= -.68246323E+03  d E =-.759572E-26  mag=    28.0000

S283, as DFT relaxed it:
P1; a 7.457, b 7.530, c 21.115, α 90.6, β 99.8, γ 90.1
Ba 0.091 0.016 0.245
Ba 0.590 0.515 0.244
Ba 0.264 0.027 0.601
Ba 0.919 0.272 0.921
Eu 0.676 0.021 0.423
Eu 0.175 0.522 0.424
Eu 0.418 0.775 0.918
Eu 0.762 0.527 0.598
Zn 0.468 0.375 0.793
Zn 0.935 0.928 0.729
Zn 0.874 0.674 0.047
Zn 0.422 0.111 0.110
Br 0.382 0.767 0.338
Br 0.633 0.834 0.683
Br 0.557 0.083 0.833
Br 0.369 0.828 0.156
Br 0.949 0.783 0.510
Br 0.764 0.953 0.001
Br 0.388 0.267 0.339
Br 0.211 0.465 0.840
Br 0.893 0.681 0.162
Br 0.471 0.367 0.679
Br 0.980 0.293 0.512
Br 0.300 0.094 0.997
Br 0.460 0.752 0.511
Br 0.140 0.598 0.003
Br 0.627 0.473 0.004
Br 0.491 0.265 0.512
Br 0.981 0.219 0.687
Br 0.728 0.198 0.154
Br 0.053 0.937 0.842
Br 0.882 0.771 0.337
Br 0.887 0.271 0.338
Br 0.695 0.593 0.838
Br 0.115 0.707 0.683
Br 0.230 0.324 0.154
Ba has 8 Br at 3.26–3.37 Å; Eu has 8 Br at 3.08–3.37 Å; Zn has 4 Br at 2.40–2.43 Å.

The relaxation of S283 on the coarser k-mesh, printed by the script:
step   energy/eV  volume/Å³  force/(eV/Å)  pressure/GPa  cycles
   1  -682.31977   1161.585        0.0749         0.202      36
   2  -682.30345   1184.971        0.0746        -0.304      20
   3  -682.33771   1168.399        0.0222        -0.002      28

VASP's OSZICAR for S283, on the final 3×3×1 k-mesh:
       N       E                     dE             d eps       ncg     rms          rms(c)
DAV:   1     0.422348021583E+04    0.42235E+04   -0.12956E+05  4968   0.192E+03
DAV:   2     0.750235247348E+03   -0.34732E+04   -0.32138E+04  5200   0.556E+02
DAV:   3    -0.427151111636E+03   -0.11774E+04   -0.10759E+04  6808   0.316E+02
DAV:   4    -0.702492726438E+03   -0.27534E+03   -0.26557E+03  7464   0.193E+02
DAV:   5    -0.733668204850E+03   -0.31175E+02   -0.30749E+02  8184   0.847E+01
DAV:   6    -0.735752574972E+03   -0.20844E+01   -0.20658E+01  8640   0.206E+01    0.708E+01
DAV:   7    -0.681679981806E+03    0.54073E+02   -0.25497E+01  7168   0.536E+01    0.432E+01
DAV:   8    -0.682109615846E+03   -0.42963E+00   -0.91798E+00  7808   0.130E+01    0.326E+01
DAV:   9    -0.682055615647E+03    0.54000E-01   -0.23515E+00  8192   0.489E+00    0.334E+01
DAV:  10    -0.682068083066E+03   -0.12467E-01   -0.94755E-01  8384   0.440E+00    0.246E+01
DAV:  11    -0.682267671399E+03   -0.19959E+00   -0.25883E+00  7544   0.766E+00    0.420E+01
DAV:  12    -0.682338753243E+03   -0.71082E-01   -0.86672E-01  7984   0.811E+00    0.766E+00
DAV:  13    -0.682345646972E+03   -0.68937E-02   -0.36285E-01  8136   0.204E+00    0.949E+00
DAV:  14    -0.682357990206E+03   -0.12343E-01   -0.21928E-01  8376   0.174E+00    0.319E+00
DAV:  15    -0.682370077442E+03   -0.12087E-01   -0.12893E-01  8848   0.106E+00    0.115E+00
DAV:  16    -0.682378314035E+03   -0.82366E-02   -0.82503E-02  8608   0.599E-01    0.273E-01
DAV:  17    -0.682383407490E+03   -0.50935E-02   -0.55810E-02  8944   0.467E-01    0.259E-01
DAV:  18    -0.682387057185E+03   -0.36497E-02   -0.37959E-02  8920   0.321E-01    0.167E-01
DAV:  19    -0.682389362404E+03   -0.23052E-02   -0.26171E-02  8744   0.270E-01    0.149E-01
DAV:  20    -0.682390978979E+03   -0.16166E-02   -0.18013E-02  8608   0.218E-01    0.767E-02
DAV:  21    -0.682392240973E+03   -0.12620E-02   -0.12736E-02  8704   0.177E-01    0.104E-01
DAV:  22    -0.682392984394E+03   -0.74342E-03   -0.76554E-03  8320   0.133E-01    0.428E-02
DAV:  23    -0.682393485951E+03   -0.50156E-03   -0.49750E-03  7456   0.983E-02    0.330E-02
DAV:  24    -0.682393839701E+03   -0.35375E-03   -0.35092E-03  5728   0.812E-02    0.178E-02
DAV:  25    -0.682394056323E+03   -0.21662E-03   -0.22224E-03  4784   0.650E-02    0.204E-02
DAV:  26    -0.682394202644E+03   -0.14632E-03   -0.13879E-03  4224   0.567E-02    0.347E-02
DAV:  27    -0.682394291364E+03   -0.88720E-04   -0.92598E-04  3584   0.443E-02    0.261E-02
DAV:  28    -0.682394364393E+03   -0.73029E-04   -0.66937E-04  3888   0.373E-02    0.310E-02
DAV:  29    -0.682394415719E+03   -0.51326E-04   -0.43554E-04  3560   0.384E-02    0.283E-02
DAV:  30    -0.682394437751E+03   -0.22032E-04   -0.26438E-04  3480   0.317E-02    0.235E-02
DAV:  31    -0.682394464421E+03   -0.26670E-04   -0.16943E-04  3560   0.270E-02    0.465E-02
DAV:  32    -0.682394462608E+03    0.18134E-05   -0.11424E-04  3456   0.252E-02    0.299E-02
DAV:  33    -0.682394468562E+03   -0.59542E-05   -0.78644E-05  3320   0.239E-02
   1 F= -.68239447E+03 E0= -.68239447E+03  d E =-.294750E-12  mag=    28.0000

S284, as DFT relaxed it:
P1; a 7.482, b 7.486, c 20.980, α 94.8, β 94.2, γ 91.4
Ba 0.751 0.012 0.903
Ba 0.290 0.055 0.086
Ba 0.412 0.678 0.580
Ba 0.252 0.512 0.903
Eu 0.328 0.598 0.261
Eu 0.829 0.098 0.261
Eu 0.910 0.175 0.581
Eu 0.790 0.555 0.085
Zn 0.034 0.801 0.706
Zn 0.628 0.385 0.771
Zn 0.967 0.740 0.390
Zn 0.490 0.254 0.451
Br 0.745 0.899 0.668
Br 0.170 0.941 0.340
Br 0.043 0.809 0.175
Br 0.921 0.301 0.811
Br 0.724 0.469 0.499
Br 0.012 0.775 0.995
Br 0.229 0.014 0.660
Br 0.578 0.345 0.178
Br 0.541 0.680 0.808
Br 0.674 0.802 0.342
Br 0.215 0.329 0.499
Br 0.019 0.287 0.998
Br 0.585 0.988 0.499
Br 0.530 0.293 0.997
Br 0.524 0.781 0.997
Br 0.050 0.827 0.501
Br 0.516 0.285 0.339
Br 0.065 0.825 0.821
Br 0.066 0.322 0.176
Br 0.607 0.360 0.657
Br 0.113 0.504 0.667
Br 0.555 0.834 0.176
Br 0.036 0.447 0.344
Br 0.424 0.182 0.816
Ba has 8 Br at 3.22–3.39 Å; Eu has 8 Br at 3.07–3.34 Å; Zn has 4 Br at 2.39–2.46 Å.

The relaxation of S284 on the coarser k-mesh, printed by the script:
step   energy/eV  volume/Å³  force/(eV/Å)  pressure/GPa  cycles
   1  -682.31596   1160.917        0.0768         0.217      37
   2  -682.29936   1184.288        0.0757        -0.295      22
   3  -682.33132   1167.321        0.0208         0.012      26

VASP's OSZICAR for S284, on the final 3×3×1 k-mesh:
       N       E                     dE             d eps       ncg     rms          rms(c)
DAV:   1     0.422518167437E+04    0.42252E+04   -0.12964E+05  4936   0.192E+03
DAV:   2     0.733694270721E+03   -0.34915E+04   -0.32326E+04  5272   0.553E+02
DAV:   3    -0.432830798319E+03   -0.11665E+04   -0.10664E+04  6792   0.316E+02
DAV:   4    -0.703751181078E+03   -0.27092E+03   -0.26134E+03  7488   0.193E+02
DAV:   5    -0.733824796776E+03   -0.30074E+02   -0.29677E+02  8216   0.836E+01
DAV:   6    -0.735815948342E+03   -0.19912E+01   -0.19738E+01  8680   0.199E+01    0.704E+01
DAV:   7    -0.681695078632E+03    0.54121E+02   -0.25601E+01  7152   0.539E+01    0.430E+01
DAV:   8    -0.682086343138E+03   -0.39126E+00   -0.89493E+00  7848   0.132E+01    0.331E+01
DAV:   9    -0.682046046184E+03    0.40297E-01   -0.22393E+00  8208   0.493E+00    0.336E+01
DAV:  10    -0.682046283788E+03   -0.23760E-03   -0.95438E-01  8336   0.472E+00    0.252E+01
DAV:  11    -0.682244866442E+03   -0.19858E+00   -0.25323E+00  7568   0.779E+00    0.413E+01
DAV:  12    -0.682311864762E+03   -0.66998E-01   -0.93391E-01  7944   0.845E+00    0.785E+00
DAV:  13    -0.682335431458E+03   -0.23567E-01   -0.37492E-01  8080   0.204E+00    0.947E+00
DAV:  14    -0.682345653801E+03   -0.10222E-01   -0.23220E-01  8144   0.179E+00    0.398E+00
DAV:  15    -0.682358969079E+03   -0.13315E-01   -0.14721E-01  8816   0.120E+00    0.155E+00
DAV:  16    -0.682368703397E+03   -0.97343E-02   -0.93154E-02  8664   0.651E-01    0.322E-01
DAV:  17    -0.682374488871E+03   -0.57855E-02   -0.63502E-02  8872   0.491E-01    0.313E-01
DAV:  18    -0.682378653837E+03   -0.41650E-02   -0.43868E-02  8904   0.350E-01    0.233E-01
DAV:  19    -0.682381857887E+03   -0.32041E-02   -0.32376E-02  8912   0.274E-01    0.163E-01
DAV:  20    -0.682383537321E+03   -0.16794E-02   -0.20791E-02  8480   0.242E-01    0.122E-01
DAV:  21    -0.682384920618E+03   -0.13833E-02   -0.14116E-02  8912   0.171E-01    0.149E-01
DAV:  22    -0.682385735373E+03   -0.81476E-03   -0.91703E-03  7832   0.165E-01    0.793E-02
DAV:  23    -0.682386344808E+03   -0.60943E-03   -0.59903E-03  7872   0.109E-01    0.411E-02
DAV:  24    -0.682386752706E+03   -0.40790E-03   -0.41724E-03  6856   0.894E-02    0.471E-02
DAV:  25    -0.682387044796E+03   -0.29209E-03   -0.30005E-03  4992   0.676E-02    0.317E-02
DAV:  26    -0.682387248336E+03   -0.20354E-03   -0.18967E-03  4408   0.583E-02    0.489E-02
DAV:  27    -0.682387398060E+03   -0.14972E-03   -0.11737E-03  3976   0.474E-02    0.608E-02
DAV:  28    -0.682387513571E+03   -0.11551E-03   -0.74717E-04  4016   0.443E-02    0.727E-02
DAV:  29    -0.682387541127E+03   -0.27556E-04   -0.47958E-04  3616   0.386E-02    0.462E-02
DAV:  30    -0.682387561837E+03   -0.20710E-04   -0.32008E-04  3456   0.315E-02    0.475E-02
DAV:  31    -0.682387546725E+03    0.15112E-04   -0.20388E-04  3904   0.305E-02    0.314E-02
DAV:  32    -0.682387549466E+03   -0.27414E-05   -0.14167E-04  3432   0.272E-02    0.270E-02
DAV:  33    -0.682387555984E+03   -0.65183E-05   -0.90983E-05  3336   0.241E-02
   1 F= -.68238756E+03 E0= -.68238756E+03  d E =-.230845E-33  mag=    28.0000

S285, as DFT relaxed it:
C2; a 21.229, b 7.432, c 7.570, α 90.0, β 101.3, γ 90.0
Ba 4c 0.092 0.343 0.801
Eu 4c 0.086 0.846 0.297
Zn 4c 0.281 0.743 0.730
Br 4c 0.175 0.530 0.165
Br 4c 0.176 0.015 0.048
Br 4c 0.167 0.693 0.658
Br 4c 0.171 0.157 0.520
Br 2b 0.000 0.069 0.500
Br 2b 0.000 0.587 0.500
Br 2a 0.000 0.617 0.000
Br 2a 0.000 0.100 0.000
Ba has 8 Br at 3.24–3.38 Å; Eu has 8 Br at 3.09–3.29 Å; Zn has 4 Br at 2.40–2.44 Å.

The relaxation of S285 on the coarser k-mesh, printed by the script:
step   energy/eV  volume/Å³  force/(eV/Å)  pressure/GPa  cycles
   1  -341.18238    582.705        0.0731         0.173      33
   2  -341.17278    594.436        0.0708        -0.338      20
   3  -341.19011    585.609        0.0051         0.016      22

VASP's OSZICAR for S285, on the final 4×3×3 k-mesh:
       N       E                     dE             d eps       ncg     rms          rms(c)
DAV:   1     0.198642749059E+04    0.19864E+04   -0.66217E+04  9128   0.192E+03
DAV:   2     0.273756275308E+03   -0.17127E+04   -0.15921E+04 10104   0.540E+02
DAV:   3    -0.274682488642E+03   -0.54844E+03   -0.50869E+03 13216   0.297E+02
DAV:   4    -0.361224222920E+03   -0.86542E+02   -0.85025E+02 14616   0.156E+02
DAV:   5    -0.367385331753E+03   -0.61611E+01   -0.60973E+01 14920   0.504E+01
DAV:   6    -0.367979194621E+03   -0.59386E+00   -0.58978E+00 15680   0.143E+01    0.504E+01
DAV:   7    -0.340903418727E+03    0.27076E+02   -0.12222E+01 13576   0.540E+01    0.308E+01
DAV:   8    -0.341109409870E+03   -0.20599E+00   -0.45349E+00 15032   0.132E+01    0.245E+01
DAV:   9    -0.341053800959E+03    0.55609E-01   -0.11462E+00 15664   0.428E+00    0.236E+01
DAV:  10    -0.341082786430E+03   -0.28985E-01   -0.50918E-01 15568   0.427E+00    0.154E+01
DAV:  11    -0.341122922472E+03   -0.40136E-01   -0.69224E-01 14616   0.501E+00    0.164E+01
DAV:  12    -0.341192058702E+03   -0.69136E-01   -0.31727E-01 15480   0.380E+00    0.151E+00
DAV:  13    -0.341176425140E+03    0.15634E-01   -0.18781E-01 14416   0.213E+00    0.181E+00
DAV:  14    -0.341181935236E+03   -0.55101E-02   -0.62274E-02 17008   0.985E-01    0.537E-01
DAV:  15    -0.341184975393E+03   -0.30402E-02   -0.35183E-02 16208   0.627E-01    0.234E-01
DAV:  16    -0.341187107797E+03   -0.21324E-02   -0.21771E-02 17008   0.372E-01    0.213E-01
DAV:  17    -0.341188477000E+03   -0.13692E-02   -0.14009E-02 16648   0.304E-01    0.191E-01
DAV:  18    -0.341189342034E+03   -0.86503E-03   -0.92669E-03 17008   0.223E-01    0.125E-01
DAV:  19    -0.341189874077E+03   -0.53204E-03   -0.59752E-03 16728   0.194E-01    0.609E-02
DAV:  20    -0.341190262404E+03   -0.38833E-03   -0.39201E-03 16576   0.125E-01    0.720E-02
DAV:  21    -0.341190520289E+03   -0.25789E-03   -0.25975E-03 15552   0.976E-02    0.627E-02
DAV:  22    -0.341190695954E+03   -0.17566E-03   -0.16107E-03 13488   0.711E-02    0.807E-02
DAV:  23    -0.341190796413E+03   -0.10046E-03   -0.10165E-03 11624   0.640E-02    0.456E-02
DAV:  24    -0.341190853868E+03   -0.57455E-04   -0.65828E-04  9136   0.470E-02    0.351E-02
DAV:  25    -0.341190897117E+03   -0.43248E-04   -0.43701E-04  8168   0.380E-02    0.349E-02
DAV:  26    -0.341190923863E+03   -0.26747E-04   -0.28872E-04  7704   0.333E-02    0.313E-02
DAV:  27    -0.341190942586E+03   -0.18723E-04   -0.19996E-04  7352   0.271E-02    0.282E-02
DAV:  28    -0.341190954041E+03   -0.11455E-04   -0.12375E-04  7064   0.248E-02    0.315E-02
DAV:  29    -0.341190959288E+03   -0.52464E-05   -0.77907E-05  7016   0.196E-02    0.289E-02
DAV:  30    -0.341190958275E+03    0.10129E-05   -0.51642E-05  7400   0.243E-02
   1 F= -.34119096E+03 E0= -.34119096E+03  d E =-.945138E-18  mag=    14.0000

S277, as DFT relaxed it:
P1; a 7.452, b 7.526, c 20.887, α 89.3, β 86.0, γ 89.4
Ba 0.081 0.737 0.913
Ba 0.218 0.988 0.409
Ba 0.183 0.481 0.594
Ba 0.719 0.488 0.409
Eu 0.683 0.980 0.589
Eu 0.050 0.235 0.088
Eu 0.551 0.734 0.090
Eu 0.581 0.238 0.913
Zn 0.432 0.327 0.213
Zn 0.262 0.081 0.721
Zn 0.839 0.896 0.277
Zn 0.712 0.641 0.783
Br 0.359 0.802 0.675
Br 0.924 0.179 0.317
Br 0.335 0.047 0.175
Br 0.771 0.929 0.828
Br 0.454 0.220 0.502
Br 0.324 0.966 0.004
Br 0.821 0.659 0.672
Br 0.728 0.426 0.177
Br 0.423 0.545 0.827
Br 0.043 0.683 0.322
Br 0.944 0.240 0.503
Br 0.816 0.017 0.001
Br 0.457 0.730 0.502
Br 0.806 0.504 0.006
Br 0.316 0.454 0.999
Br 0.948 0.749 0.504
Br 0.400 0.325 0.329
Br 0.268 0.078 0.836
Br 0.858 0.908 0.162
Br 0.497 0.279 0.677
Br 0.984 0.157 0.676
Br 0.231 0.543 0.167
Br 0.543 0.801 0.315
Br 0.905 0.418 0.831
Ba has 8 Br at 3.22–3.37 Å; Eu has 8 Br at 3.04–3.43 Å; Zn has 4 Br at 2.40–2.44 Å.

The relaxation of S277 on the coarser k-mesh, printed by the script:
step   energy/eV  volume/Å³  force/(eV/Å)  pressure/GPa  cycles
   1  -682.37323   1162.099        0.0758         0.204      35
   2  -682.35743   1185.494        0.0738        -0.302      22
   3  -682.39411   1168.564        0.0224        -0.013      35

VASP's OSZICAR for S277, on the final 3×3×1 k-mesh:
       N       E                     dE             d eps       ncg     rms          rms(c)
DAV:   1     0.422460740951E+04    0.42246E+04   -0.12985E+05  4920   0.192E+03
DAV:   2     0.743878413252E+03   -0.34807E+04   -0.32302E+04  5200   0.553E+02
DAV:   3    -0.430078122869E+03   -0.11740E+04   -0.10722E+04  6800   0.315E+02
DAV:   4    -0.703538143559E+03   -0.27346E+03   -0.26409E+03  7496   0.193E+02
DAV:   5    -0.733925894152E+03   -0.30388E+02   -0.29983E+02  8248   0.830E+01
DAV:   6    -0.735878629748E+03   -0.19527E+01   -0.19351E+01  8640   0.197E+01    0.706E+01
DAV:   7    -0.681776190385E+03    0.54102E+02   -0.25546E+01  7120   0.541E+01    0.433E+01
DAV:   8    -0.682179351853E+03   -0.40316E+00   -0.89476E+00  7912   0.133E+01    0.338E+01
DAV:   9    -0.682118293693E+03    0.61058E-01   -0.21945E+00  8224   0.483E+00    0.336E+01
DAV:  10    -0.682122673465E+03   -0.43798E-02   -0.98298E-01  8336   0.448E+00    0.248E+01
DAV:  11    -0.682285583776E+03   -0.16291E+00   -0.21870E+00  7560   0.677E+00    0.344E+01
DAV:  12    -0.682377217221E+03   -0.91633E-01   -0.83392E-01  8056   0.691E+00    0.747E+00
DAV:  13    -0.682396588588E+03   -0.19371E-01   -0.37041E-01  8240   0.202E+00    0.717E+00
DAV:  14    -0.682407104389E+03   -0.10516E-01   -0.22756E-01  8400   0.173E+00    0.154E+00
DAV:  15    -0.682419336431E+03   -0.12232E-01   -0.13964E-01  8792   0.875E-01    0.915E-01
DAV:  16    -0.682428744250E+03   -0.94078E-02   -0.91889E-02  8832   0.575E-01    0.353E-01
DAV:  17    -0.682434530766E+03   -0.57865E-02   -0.63034E-02  8944   0.484E-01    0.250E-01
DAV:  18    -0.682438667931E+03   -0.41372E-02   -0.43934E-02  8944   0.350E-01    0.207E-01
DAV:  19    -0.682441626583E+03   -0.29587E-02   -0.31176E-02  8936   0.271E-01    0.108E-01
DAV:  20    -0.682443566624E+03   -0.19400E-02   -0.20081E-02  8608   0.230E-01    0.484E-02
DAV:  21    -0.682444966774E+03   -0.14002E-02   -0.13979E-02  8824   0.166E-01    0.678E-02
DAV:  22    -0.682445888487E+03   -0.92171E-03   -0.93672E-03  8736   0.134E-01    0.672E-02
DAV:  23    -0.682446555379E+03   -0.66689E-03   -0.65683E-03  7304   0.101E-01    0.672E-02
DAV:  24    -0.682447033041E+03   -0.47766E-03   -0.41811E-03  5848   0.848E-02    0.764E-02
DAV:  25    -0.682447311168E+03   -0.27813E-03   -0.26839E-03  4840   0.617E-02    0.814E-02
DAV:  26    -0.682447543073E+03   -0.23191E-03   -0.17561E-03  4568   0.548E-02    0.893E-02
DAV:  27    -0.682447708882E+03   -0.16581E-03   -0.10967E-03  3880   0.473E-02    0.103E-01
DAV:  28    -0.682447867038E+03   -0.15816E-03   -0.74699E-04  4544   0.447E-02    0.115E-01
DAV:  29    -0.682447924605E+03   -0.57567E-04   -0.49108E-04  3456   0.354E-02    0.118E-01
DAV:  30    -0.682447975410E+03   -0.50805E-04   -0.33076E-04  3648   0.339E-02    0.159E-01
DAV:  31    -0.682448033519E+03   -0.58109E-04   -0.18853E-04  3816   0.434E-02    0.120E-01
DAV:  32    -0.682448178491E+03   -0.14497E-03   -0.16408E-04  4512   0.390E-02    0.143E-01
DAV:  33    -0.682448309713E+03   -0.13122E-03   -0.11386E-04  3832   0.378E-02    0.162E-01
DAV:  34    -0.682448444235E+03   -0.13452E-03   -0.10150E-04  4112   0.344E-02    0.188E-01
DAV:  35    -0.682448459022E+03   -0.14787E-04   -0.68009E-05  3232   0.317E-02    0.191E-01
DAV:  36    -0.682448471517E+03   -0.12495E-04   -0.50951E-05  3192   0.218E-02    0.191E-01
DAV:  37    -0.682448478641E+03   -0.71235E-05   -0.32912E-05  3056   0.215E-02
   1 F= -.68244848E+03 E0= -.68244848E+03  d E =-.812959E-42  mag=    28.0000

S261, as DFT relaxed it:
P1; a 7.514, b 7.569, c 20.683, α 88.9, β 88.2, γ 89.1
Ba 0.709 0.006 0.091
Ba 0.001 0.250 0.592
Ba 0.223 0.016 0.906
Ba 0.209 0.504 0.093
Eu 0.939 0.720 0.405
Eu 0.438 0.286 0.408
Eu 0.722 0.517 0.910
Eu 0.510 0.746 0.588
Zn 0.328 0.432 0.780
Zn 0.026 0.161 0.291
Zn 0.890 0.841 0.717
Zn 0.604 0.597 0.221
Br 0.742 0.069 0.335
Br 0.183 0.930 0.682
Br 0.038 0.338 0.819
Br 0.893 0.695 0.186
Br 0.715 0.452 0.496
Br 0.949 0.269 0.998
Br 0.233 0.962 0.344
Br 0.429 0.706 0.820
Br 0.516 0.312 0.187
Br 0.670 0.045 0.674
Br 0.226 0.561 0.494
Br 0.975 0.758 0.000
Br 0.826 0.929 0.515
Br 0.483 0.752 0.998
Br 0.457 0.261 0.001
Br 0.339 0.060 0.519
Br 0.333 0.431 0.664
Br 0.034 0.166 0.174
Br 0.887 0.837 0.834
Br 0.604 0.603 0.337
Br 0.138 0.446 0.320
Br 0.547 0.229 0.827
Br 0.795 0.563 0.676
Br 0.391 0.811 0.180
Ba has 8 Br at 3.20–3.50 Å; Eu has 7 or 8 Br at 2.89–3.38 Å; Zn has 4 Br at 2.39–2.44 Å.

The relaxation of S261 on the coarser k-mesh, printed by the script:
step   energy/eV  volume/Å³  force/(eV/Å)  pressure/GPa  cycles
   1  -682.55424   1167.588        0.0789         0.202      39
   2  -682.54103   1191.092        0.0757        -0.305      22
   3   -682.5862   1174.065        0.0311         0.009      28
   4  -682.59526   1176.273        0.0453        -0.047      25
   5  -682.59919   1175.485        0.0209         0.066      23

VASP's OSZICAR for S261, on the final 3×3×1 k-mesh:
       N       E                     dE             d eps       ncg     rms          rms(c)
DAV:   1     0.421623274250E+04    0.42162E+04   -0.12983E+05  4960   0.192E+03
DAV:   2     0.738873424658E+03   -0.34774E+04   -0.32172E+04  5240   0.552E+02
DAV:   3    -0.427339557983E+03   -0.11662E+04   -0.10669E+04  6760   0.316E+02
DAV:   4    -0.701471571677E+03   -0.27413E+03   -0.26416E+03  7448   0.193E+02
DAV:   5    -0.734042836417E+03   -0.32571E+02   -0.32125E+02  8168   0.858E+01
DAV:   6    -0.736228047448E+03   -0.21852E+01   -0.21673E+01  8632   0.212E+01    0.724E+01
DAV:   7    -0.682051637330E+03    0.54176E+02   -0.25315E+01  7216   0.540E+01    0.445E+01
DAV:   8    -0.682397991174E+03   -0.34635E+00   -0.92905E+00  7976   0.135E+01    0.340E+01
DAV:   9    -0.682284297870E+03    0.11369E+00   -0.24240E+00  8104   0.510E+00    0.343E+01
DAV:  10    -0.682345041165E+03   -0.60743E-01   -0.93328E-01  8408   0.448E+00    0.243E+01
DAV:  11    -0.682486816848E+03   -0.14178E+00   -0.20946E+00  7608   0.705E+00    0.357E+01
DAV:  12    -0.682596110817E+03   -0.10929E+00   -0.91187E-01  8048   0.696E+00    0.578E+00
DAV:  13    -0.682586969547E+03    0.91413E-02   -0.40985E-01  8192   0.221E+00    0.808E+00
DAV:  14    -0.682604467757E+03   -0.17498E-01   -0.21029E-01  8560   0.165E+00    0.192E+00
DAV:  15    -0.682614939499E+03   -0.10472E-01   -0.13030E-01  8664   0.107E+00    0.600E-01
DAV:  16    -0.682622457638E+03   -0.75181E-02   -0.85520E-02  8832   0.586E-01    0.283E-01
DAV:  17    -0.682627645396E+03   -0.51878E-02   -0.56674E-02  8920   0.459E-01    0.243E-01
DAV:  18    -0.682631201423E+03   -0.35560E-02   -0.39034E-02  8936   0.347E-01    0.180E-01
DAV:  19    -0.682633757833E+03   -0.25564E-02   -0.27717E-02  8888   0.295E-01    0.279E-01
DAV:  20    -0.682635450285E+03   -0.16925E-02   -0.18545E-02  8800   0.252E-01    0.149E-01
DAV:  21    -0.682636738017E+03   -0.12877E-02   -0.12678E-02  8920   0.177E-01    0.659E-02
DAV:  22    -0.682637596522E+03   -0.85851E-03   -0.88206E-03  8536   0.136E-01    0.894E-02
DAV:  23    -0.682638240057E+03   -0.64354E-03   -0.65341E-03  7504   0.108E-01    0.600E-02
DAV:  24    -0.682638658103E+03   -0.41805E-03   -0.41446E-03  6376   0.841E-02    0.777E-02
DAV:  25    -0.682638963993E+03   -0.30589E-03   -0.25182E-03  5088   0.763E-02    0.999E-02
DAV:  26    -0.682639111662E+03   -0.14767E-03   -0.16384E-03  3968   0.660E-02    0.851E-02
DAV:  27    -0.682639239642E+03   -0.12798E-03   -0.11100E-03  3856   0.450E-02    0.889E-02
DAV:  28    -0.682639298331E+03   -0.58689E-04   -0.75079E-04  3592   0.458E-02    0.717E-02
DAV:  29    -0.682639303458E+03   -0.51271E-05   -0.51387E-04  4544   0.388E-02    0.700E-02
DAV:  30    -0.682639356042E+03   -0.52585E-04   -0.31100E-04  3752   0.364E-02    0.968E-02
DAV:  31    -0.682639390056E+03   -0.34013E-04   -0.20604E-04  3344   0.347E-02    0.121E-01
DAV:  32    -0.682639354750E+03    0.35306E-04   -0.13436E-04  3952   0.575E-02    0.575E-02
DAV:  33    -0.682639331646E+03    0.23103E-04   -0.11236E-04  4536   0.375E-02    0.820E-02
DAV:  34    -0.682639332784E+03   -0.11378E-05   -0.62322E-05  3480   0.325E-02
   1 F= -.68263933E+03 E0= -.68263933E+03  d E =-.209051E-26  mag=    28.0000

Ba2EuBr6, as DFT relaxed it:
P-62m; a 8.425, b 8.425, c 4.623, α 90.0, β 90.0, γ 120.0
Ba 2d 0.333 0.667 0.500
Eu 1a 0.000 0.000 0.000
Br 3g 0.000 0.248 0.500
Br 3f 0.595 0.000 0.000
Ba has 9 Br at 3.23–3.45 Å; Eu has 9 Br at 3.12–3.41 Å.

The relaxation of Ba2EuBr6 on the coarser k-mesh, printed by the script:
step   energy/eV  volume/Å³  force/(eV/Å)  pressure/GPa  cycles
   1  -194.38483    280.771        0.0586         0.478      24
   2  -194.38764    286.423        0.0605         -0.22      15
   3  -194.39255     284.21        0.0021         0.009      16

VASP's OSZICAR for Ba2EuBr6, on the final 5×3×3 k-mesh:
       N       E                     dE             d eps       ncg     rms          rms(c)
DAV:   1     0.877323582568E+03    0.87732E+03   -0.32831E+04  2016   0.156E+03
DAV:   2     0.477015707129E+02   -0.82962E+03   -0.79199E+03  2296   0.475E+02
DAV:   3    -0.184978945958E+03   -0.23268E+03   -0.21427E+03  3368   0.246E+02
DAV:   4    -0.207291938513E+03   -0.22313E+02   -0.22071E+02  3304   0.109E+02
DAV:   5    -0.208257407114E+03   -0.96547E+00   -0.96047E+00  3560   0.252E+01
DAV:   6    -0.208371260500E+03   -0.11385E+00   -0.11368E+00  3744   0.482E+00    0.352E+01
DAV:   7    -0.194357316855E+03    0.14014E+02   -0.59118E+00  2704   0.139E+01    0.225E+01
DAV:   8    -0.194360201231E+03   -0.28844E-02   -0.21448E+00  3488   0.856E+00    0.195E+01
DAV:   9    -0.194372147601E+03   -0.11946E-01   -0.60475E-01  3504   0.302E+00    0.175E+01
DAV:  10    -0.194364964091E+03    0.71835E-02   -0.20247E-01  3456   0.164E+00    0.131E+01
DAV:  11    -0.194366984879E+03   -0.20208E-02   -0.29496E-01  3040   0.269E+00    0.117E+01
DAV:  12    -0.194392734050E+03   -0.25749E-01   -0.14590E-01  3600   0.201E+00    0.270E+00
DAV:  13    -0.194392504511E+03    0.22954E-03   -0.43946E-02  3440   0.123E+00    0.468E-01
DAV:  14    -0.194391470076E+03    0.10344E-02   -0.12710E-02  3760   0.469E-01    0.464E-01
DAV:  15    -0.194392048972E+03   -0.57890E-03   -0.57873E-03  3600   0.281E-01    0.270E-01
DAV:  16    -0.194392352981E+03   -0.30401E-03   -0.23604E-03  3824   0.150E-01    0.849E-02
DAV:  17    -0.194392498160E+03   -0.14518E-03   -0.11323E-03  3616   0.983E-02    0.523E-02
DAV:  18    -0.194392569106E+03   -0.70946E-04   -0.55676E-04  3688   0.575E-02    0.221E-02
DAV:  19    -0.194392597798E+03   -0.28691E-04   -0.28580E-04  3416   0.397E-02    0.261E-02
DAV:  20    -0.194392610008E+03   -0.12211E-04   -0.13834E-04  2304   0.226E-02    0.236E-02
DAV:  21    -0.194392615511E+03   -0.55028E-05   -0.71011E-05  1896   0.181E-02    0.205E-02
DAV:  22    -0.194392618047E+03   -0.25354E-05   -0.36871E-05  1848   0.138E-02    0.952E-03
DAV:  23    -0.194392619985E+03   -0.19384E-05   -0.19332E-05  1824   0.144E-02
   1 F= -.19439262E+03 E0= -.19439262E+03  d E =-.121958E-24  mag=     7.0000

ZnBr2, as DFT relaxed it:
P42/nmc (origin choice 1); a 3.843, b 3.843, c 11.454, α 90.0, β 90.0, γ 90.0
Zn 2a 0.000 0.000 0.000
Br 4d 0.500 0.000 0.128
Zn has 4 Br at 2.42 Å.

The relaxation of ZnBr2 on the coarser k-mesh, printed by the script:
step  energy/eV  volume/Å³  force/(eV/Å)  pressure/GPa  cycles
   1  -75.29761    180.406        0.0385        -0.685       8
   2  -75.31369    176.814        0.0467        -0.466      11
   3  -75.33043    170.227        0.0238        -0.087      12
   4  -75.33119    168.441        0.0034         0.071      10
   5  -75.33118    169.151         0.002         0.007      11

VASP's OSZICAR for ZnBr2, on the final 6×6×2 k-mesh:
       N       E                     dE             d eps       ncg     rms          rms(c)
DAV:   1    -0.753679003494E+02   -0.75368E+02   -0.10346E+00  2488   0.165E+01    0.113E+00
DAV:   2    -0.753347975362E+02    0.33103E-01   -0.20401E-01  2360   0.153E+01    0.283E-01
DAV:   3    -0.753350640727E+02   -0.26654E-03   -0.10856E-02  2800   0.298E+00    0.166E-01
DAV:   4    -0.753350733481E+02   -0.92755E-05   -0.34331E-03  2632   0.544E-01    0.633E-02
DAV:   5    -0.753350873671E+02   -0.14019E-04   -0.32594E-04  2664   0.352E-01    0.252E-02
DAV:   6    -0.753350030626E+02    0.84304E-04   -0.77457E-05  2640   0.199E-01    0.508E-03
DAV:   7    -0.753350133642E+02   -0.10302E-04   -0.70627E-06  2184   0.319E-02    0.291E-03
DAV:   8    -0.753350156452E+02   -0.22809E-05   -0.19022E-06  1472   0.213E-02    0.937E-04
DAV:   9    -0.753350175414E+02   -0.18963E-05   -0.60174E-07  1232   0.124E-02    0.407E-04
DAV:  10    -0.753350175233E+02    0.18169E-07   -0.22270E-07  1160   0.133E-02
   1 F= -.75335018E+02 E0= -.75335018E+02  d E =-.332720E-13
